# Thermodynamic integration for F1-3: KTlV6Ag2Au2O18

Its self-consistent runs, the preliminary ones and those for corrections included. Energies and band edges depend on the cutoff and k-points, and different programs and functionals share no zero
| Program | Functional | Cutoff (eV) | Cell | Å³/atom | k-points | Energy (eV) | Pressure (GPa) | Largest force (eV/Å) |
| --- | --- | --- | --- | --- | --- | --- | --- | --- |
| VASP | r2scan+rvv10 | 600 | K2Tl2Ag4Au4V12O36 | 13.464 | 8 | −911.32724 | −0.047 | 0.0468 |
| VASP | r2scan+rvv10 | 600 | K4Tl4Ag8Au8V24O72 | 13.174 | 3 | −1787.75222 | −1.881 | 5.3635 |
| VASP | r2scan+rvv10 | 600 | K4Tl4Ag8Au8V24O72 | 13.670 | 3 | −1798.90069 | −4.185 | 5.7924 |
| VASP | r2scan+rvv10 | 600 | K2Tl2Ag4Au4V12O36 | 13.489 | 6 | −886.84427 | −1.993 | 5.4555 |
| VASP | r2scan+rvv10 | 600 | K4Tl4Ag8Au8V24O72 | 13.414 | 3 | −1816.22411 | −3.559 | 3.0921 |
| VASP | r2scan+rvv10 | 600 | K4Tl4Ag8Au8V24O72 | 14.416 | 3 | −1767.43704 | −3.961 | 7.3376 |
| VASP | r2scan+rvv10 | 600 | K4Tl4Ag8Au8V24O72 | 13.882 | 3 | −1779.53802 | −2.069 | 6.5672 |
| VASP | r2scan+rvv10 | 600 | K2Tl2Ag4Au4V12O36 | 13.770 | 6 | −904.27703 | −1.413 | 3.8680 |
| VASP | r2scan+rvv10 | 600 | K4Tl4Ag8Au8V24O72 | 13.740 | 3 | −1808.09801 | −4.403 | 4.0383 |
| VASP | r2scan+rvv10 | 600 | K4Tl4Ag8Au8V24O72 | 13.779 | 3 | −1782.37860 | −4.611 | 6.2573 |
| VASP | r2scan+rvv10 | 600 | K4Tl4Ag8Au8V24O72 | 13.720 | 3 | −1810.14086 | −3.870 | 4.1993 |
| VASP | r2scan+rvv10 | 600 | K2Tl2Ag4Au4V12O36 | 13.680 | 6 | −907.53105 | −5.494 | 3.3084 |
| VASP | r2scan+rvv10 | 600 | K4Tl4Ag8Au8V24O72 | 13.471 | 3 | −1813.25054 | −2.678 | 4.9742 |
| VASP | r2scan+rvv10 | 600 | K4Tl4Ag8Au8V24O72 | 14.407 | 3 | −1766.56521 | −4.974 | 8.3580 |
